# A search for the easiest hydrolysis for F1-1: LiErAlPbBr9

Its self-consistent runs, the preliminary ones and those for corrections included. Energies and band edges depend on the cutoff and k-points, and different programs and functionals share no zero
| Program | Functional | Cutoff (eV) | Cell | Å³/atom | k-points | Energy (eV) | Pressure (GPa) | Largest force (eV/Å) |
| --- | --- | --- | --- | --- | --- | --- | --- | --- |
| VASP | r2scan+rvv10 (spin, 4f in the core) | 500 | Er2Br6 | 36.681 | 10 | −162.63798 |  | 0.2504 |
| VASP | r2scan+rvv10 (4f in the core) | 600 | Er2Br6 | 33.719 | 7 | −162.73035 | −0.065 | 0.0127 |
| VASP | r2scan+rvv10 (4f in the core) | 600 | Er2Br6 | 33.719 | 27 | −162.73119 | −0.050 | 0.0094 |
| VASP | r2scan+rvv10 (spin) | 500 | Pb4Br8 | 31.817 | 8 | −339.42451 |  | 0.0451 |
| VASP | r2scan+rvv10 | 600 | Pb4Br8 | 30.312 | 6 | −339.47095 | 0.033 | 0.0108 |
| VASP | r2scan+rvv10 | 600 | Pb4Br8 | 30.312 | 18 | −339.50761 | −0.004 | 0.0193 |
| VASP | r2scan+rvv10 (spin) | 500 | Li4Al4Br16 | 30.062 | 5 | −286.59195 |  | 0.0345 |
| VASP | r2scan+rvv10 | 600 | Li4Al4Br16 | 28.003 | 4 | −286.73910 | −0.002 | 0.0147 |
| VASP | r2scan+rvv10 | 600 | Li4Al4Br16 | 28.003 | 14 | −286.74333 | 0.012 | 0.0146 |
| VASP | r2scan+rvv10 | 600 | O1H2 | 650.000 | 1 | −15.06425 | −0.002 | 0.0013 |
| VASP | r2scan+rvv10 | 600 | O1H2 | 650.000 | 1 | −15.06427 | −0.002 | 0.0012 |
| VASP | r2scan+rvv10 | 600 | H1Br1 | 975.000 | 1 | −16.70240 | −0.000 | 0.0005 |
| VASP | r2scan+rvv10 (spin) | 500 | Al4O6 | 8.514 | 13 | −95.09788 |  | 0.0292 |
| VASP | r2scan+rvv10 | 600 | Al4O6 | 8.441 | 10 | −95.10422 | 0.030 | 0.0027 |
| VASP | r2scan+rvv10 | 600 | Al4O6 | 8.441 | 32 | −95.10554 | 0.064 | 0.0028 |
| VASP | r2scan+rvv10 (spin) | 500 | Li1Br1 | 20.878 | 10 | −20.60768 |  | 0.0000 |
| VASP | r2scan+rvv10 | 600 | Li1Br1 | 20.242 | 8 | −20.60864 | 0.021 | 0.0000 |
| VASP | r2scan+rvv10 | 600 | Li1Br1 | 20.242 | 29 | −20.61835 | −0.082 | 0.0000 |
| VASP | r2scan+rvv10 (spin, 4f in the core) | 500 | Li3Er1Br6 | 26.492 | 10 | −143.14232 |  | 0.0973 |
| VASP | r2scan+rvv10 (4f in the core) | 600 | Li3Er1Br6 | 25.416 | 8 | −143.19404 | −0.014 | 0.0103 |
| VASP | r2scan+rvv10 (4f in the core) | 600 | Li3Er1Br6 | 25.416 | 33 | −143.20107 | 0.001 | 0.0124 |
